# Optical properties: Ta4Se3O19, polymorph S10

The nominal charges in Ta4Se3O19 are Ta +5, Se +6 and O -2.

Optical properties of Ta4Se3O19 in polymorph S10
Structure: S10 (P1), 52 atoms
Spins: collinear, with opposed sublattices, the lowest order found in this cell; U − J: none
Method: independent electrons in r²SCAN+rVV10, shifted by 1.50 eV to HSE06's gap
Left out: excitons, local fields (not in the ±; a field response has them), transitions that need a phonon, spin–orbit coupling in the spectrum, bands over 24 eV up, transitions within an open shell
Not converged: absorption just above the edge, and so its onset


VASP, diagonal of the static dielectric tensor before the shift (principal values and birefringence use the whole tensor)
     E(ev)        X           Y           Z
    0.000000    4.367387    3.831453    3.839983

VASP, HSE06's levels at the band edges (eV)
 spin component 1
 k-point     1 :       0.0000    0.0000    0.0000
  band No.  band energies     occupation
    183       0.9925      1.00000
    184       1.1613      1.00000
    185       5.7194      0.00000
    186       5.8457      0.00000
 spin component 1
 k-point     5 :       0.0000    0.0000    0.5000
  band No.  band energies     occupation
    183       0.9777      1.00000
    184       1.1317      1.00000
    185       5.6507      0.00000
    186       5.8094      0.00000

Direct transitions in r²SCAN+rVV10, with oscillator strengths f along x, y, z
lowest: 2.990 eV at (0.333, 0, 0) in spin 1, (O p 98%) → (O p 96%), f = 0.0001, 0.0001, 0.0001
no single one among the 20 lowest at each point (from at most the 11 highest filled bands to at most the 7 lowest empty ones) has f ≥ 0.05

First and highest prominent peaks of the mean ε₂ below 14 eV
6.68 eV: 5.43, O p → Ta d 59% and O p → O p 17%
12.32 eV: 2.99, O p → Ta d 34% and O p → O p 22%

Gap within each spin, in r²SCAN and in HSE06, both at 500 eV on a 2×2×2 mesh plus the band edges' points, with no rVV10 (eV)
spin 1: 2.99, 4.49
spin 2: 3.22, 4.51
with every transition shifted by one spin's change, 1.29 eV: mean permittivity 3.59, mean index at 589 nm 1.936

Highest prominent peak of the loss function below 25 eV
9.7 eV: 0.38
at the end of that range it is higher, 1.13, so that peak isn't the main loss
the last 2 eV aren't reliable (no local fields, and the bands are running out)

Colour of daylight after 10 µm (CIELAB)
after the shift: L* 100, a* 0, b* 0
with no shift: L* 100, a* 0, b* 0

Values (± is the change between k-meshes, and at least the last digit)
Gap in r²SCAN+rVV10 (eV): 2.99
Gap in HSE06 (eV): 4.49 ± 0.07
Least direct gap after the shift (eV): 4.49 ± 0.07
Mean electronic permittivity after the shift: 3.53 ± 0.03
Most that the missing bands could add to it, by the sum rule: 0.46
Mean permittivity with no shift: 4.01
Mean index at 589 nm: 1.918 ± 0.009
Birefringence at 589 nm without local fields: 0.133 ± 0.005
Abbe number: 32 ± 1
Energy at which absorption first reaches 1 per µm (eV): 5.17 ± 0.07
Absorption 0.5 eV above the least direct gap (1/µm): 0.3 ± 0.1



Wall time and hardware
r²SCAN+rVV10, self-consistent (for the spectrum), in VASP at 600 eV, 52 atoms of S10 (P1), 8 k-points, 232 bands: 1480 s on 16 CPU cores (AMD EPYC)
r²SCAN+rVV10, dielectric function at the held density (for the spectrum), in VASP at 600 eV, 52 atoms of S10 (P1), 2 k-points, 400 bands: 222 s on 16 CPU cores (AMD EPYC)
r²SCAN+rVV10, dielectric function at the held density (for the spectrum), in VASP at 600 eV, 52 atoms of S10 (P1), 8 k-points, 400 bands: 808 s on 16 CPU cores (AMD EPYC)
r²SCAN+rVV10, dipoles at single k-points at the held density (for the spectrum), in VASP at 600 eV, 52 atoms of S10 (P1), 3 k-points, 240 bands: 452 s on 16 CPU cores (AMD EPYC)
r²SCAN, self-consistent (for HSE06's gap; the 2 passes that it took to settle the electrons), in VASP at 500 eV, 52 atoms of S10 (P1), 8 k-points, 231 bands: 758 s on 16 CPU cores (AMD EPYC)
r²SCAN, self-consistent (for HSE06's gap), in VASP at 500 eV, 52 atoms of S10 (P1), 8 k-points, 232 bands: 686 s on 16 CPU cores (AMD EPYC)
r²SCAN, continued with the band edges' points (for HSE06's gap), in VASP at 500 eV, 52 atoms of S10 (P1), 10 k-points, 232 bands: 482 s on 16 CPU cores (AMD EPYC)
HSE06, self-consistent from converged r²SCAN orbitals (for HSE06's gap), in VASP at 500 eV, 52 atoms of S10 (P1), 10 k-points, 224 bands: 12867 s on 16 CPU cores (AMD EPYC)
r²SCAN, self-consistent (for the error bar of HSE06's gap), in VASP at 500 eV, 52 atoms of S10 (P1), 2 k-points, 232 bands: 335 s on 16 CPU cores (AMD EPYC)
r²SCAN, continued with the band edges' points (for the error bar of HSE06's gap), in VASP at 500 eV, 52 atoms of S10 (P1), 4 k-points, 231 bands: 279 s on 16 CPU cores (AMD EPYC)
HSE06, self-consistent from converged r²SCAN orbitals (for the error bar of HSE06's gap), in VASP at 500 eV, 52 atoms of S10 (P1), 4 k-points, 216 bands: 1571 s on 16 CPU cores (AMD EPYC)

Further known sources of error: the limited number of empty bands.
